# A search for the whole electrode reaction for S3: RbMgAuBr4

Its self-consistent runs, the preliminary ones and those for corrections included. Energies and band edges depend on the cutoff and k-points, and different programs and functionals share no zero
| Program | Functional | Cutoff (eV) | Cell | Å³/atom | k-points | Energy (eV) | Pressure (GPa) | Largest force (eV/Å) |
| --- | --- | --- | --- | --- | --- | --- | --- | --- |
| VASP | r2scan+rvv10 (spin) | 500 | Mg1Br2 | 27.920 | 12 | −35.28991 |  | 0.0003 |
| VASP | r2scan+rvv10 | 600 | Mg1Br2 | 26.528 | 9 | −35.29247 | −0.004 | 0.0008 |
| VASP | r2scan+rvv10 | 600 | Mg1Br2 | 26.528 | 38 | −35.30372 | −0.064 | 0.0058 |
| VASP | r2scan+rvv10 (spin) | 500 | Rb2Au2Br6 | 33.890 | 7 | −218.52899 |  | 0.2036 |
| VASP | r2scan+rvv10 | 600 | Rb2Au2Br6 | 32.988 | 7 | −218.57887 | 0.018 | 0.0182 |
| VASP | r2scan+rvv10 | 600 | Rb2Au2Br6 | 32.988 | 24 | −218.62034 | −0.009 | 0.0814 |
| VASP | r2scan+rvv10 | 600 | Rb2Au2Br6 | 32.988 | 21 | −218.62094 | −0.020 | 0.0829 |
| VASP | r2scan+rvv10 (spin) | 500 | Rb2Mg2Br6 | 31.583 | 6 | −136.67367 |  | 0.0169 |
| VASP | r2scan+rvv10 | 600 | Rb2Mg2Br6 | 30.385 | 6 | −136.70178 | 0.034 | 0.0016 |
| VASP | r2scan+rvv10 | 600 | Rb2Mg2Br6 | 30.385 | 12 | −136.70387 | 0.042 | 0.0014 |
| VASP | r2scan+rvv10 (spin) | 500 | Li1Br1 | 20.878 | 10 | −20.60768 |  | 0.0000 |
| VASP | r2scan+rvv10 | 600 | Li1Br1 | 20.242 | 8 | −20.60864 | 0.021 | 0.0000 |
| VASP | r2scan+rvv10 | 600 | Li1Br1 | 20.242 | 29 | −20.61835 | −0.082 | 0.0000 |
| VASP | r2scan+rvv10 (spin) | 500 | Li8Mg4Au4 | 16.485 | 4 | −253.25678 |  | 0.0200 |
| VASP | r2scan+rvv10 | 600 | Li8Mg4Au4 | 16.253 | 6 | −253.07259 | −0.009 | 0.0103 |
| VASP | r2scan+rvv10 | 600 | Li8Mg4Au4 | 16.253 | 19 | −253.04509 | −0.032 | 0.0194 |
| VASP | r2scan+rvv10 (spin) | 500 | Rb8Li4Br12 | 34.324 | 5 | −345.75186 |  | 0.0287 |
| VASP | r2scan+rvv10 | 600 | Rb8Li4Br12 | 33.124 | 4 | −345.83876 | −0.027 | 0.0181 |
| VASP | r2scan+rvv10 | 600 | Rb8Li4Br12 | 33.124 | 12 | −345.84165 | −0.021 | 0.0136 |
| VASP | r2scan+rvv10 (spin) | 500 | Li3Au1 | 15.498 | 8 | −63.04954 |  | 0.0000 |
| VASP | r2scan+rvv10 | 600 | Li3Au1 | 15.122 | 10 | −63.08870 | 0.014 | 0.0000 |
| VASP | r2scan+rvv10 | 600 | Li3Au1 | 15.122 | 72 | −63.06380 | −0.080 | 0.0000 |
| VASP | r2scan+rvv10 (spin) | 500 | Li1Mg2Au1 | 17.308 | 8 | −63.42963 |  | 0.0000 |
| VASP | r2scan+rvv10 (spin) | 600 | Li1Mg2Au1 | 17.264 | 10 | −63.41187 | −0.005 | 0.0000 |
| VASP | r2scan+rvv10 (spin) | 600 | Li1Mg2Au1 | 17.264 | 10 | −63.41186 | 0.003 | 0.0000 |
| VASP | r2scan+rvv10 | 600 | Li1Mg2Au1 | 17.264 | 72 | −63.43994 | −0.312 | 0.0000 |
| VASP | r2scan+rvv10 (spin) | 500 | Rb2Li3Br5 | 28.959 | 9 | −127.64175 |  | 0.0370 |
| VASP | r2scan+rvv10 | 600 | Rb2Li3Br5 | 28.119 | 7 | −127.67035 | 0.027 | 0.0077 |
| VASP | r2scan+rvv10 | 600 | Rb2Li3Br5 | 28.119 | 25 | −127.67418 | 0.004 | 0.0088 |
| VASP | r2scan+rvv10 (spin) | 500 | Li30Au8 | 16.214 | 3 | −528.86465 |  | 0.0640 |
| VASP | r2scan+rvv10 | 600 | Li30Au8 | 16.251 | 4 | −529.34569 | −0.006 | 0.0126 |
| VASP | r2scan+rvv10 | 600 | Li30Au8 | 16.251 | 10 | −529.28456 | −0.121 | 0.0287 |
| VASP | r2scan+rvv10 (spin) | 500 | Li3Mg3Au2 | 16.960 | 8 | −126.66638 |  | 0.1338 |
| VASP | r2scan+rvv10 | 600 | Li3Mg3Au2 | 16.814 | 10 | −126.72292 | 0.002 | 0.0105 |
| VASP | r2scan+rvv10 | 600 | Li3Mg3Au2 | 16.814 | 48 | −126.66044 | −0.077 | 0.0573 |
| VASP | r2scan+rvv10 (spin) | 500 | Rb2Li2Br4 | 31.687 | 10 | −107.04125 |  | 0.0125 |
| VASP | r2scan+rvv10 | 600 | Rb2Li2Br4 | 30.799 | 6 | −107.05786 | 0.005 | 0.0017 |
| VASP | r2scan+rvv10 | 600 | Rb2Li2Br4 | 30.799 | 26 | −107.06399 | −0.026 | 0.0026 |
